# The sliding calculation for F1-1: Sn4B6Pb5O18

Its self-consistent runs, the preliminary ones and those for corrections included. Energies and band edges depend on the cutoff and k-points, and different programs and functionals share no zero
| Program | Functional | Cutoff (eV) | Cell | Å³/atom | k-points | Energy (eV) | Pressure (GPa) | Largest force (eV/Å) |
| --- | --- | --- | --- | --- | --- | --- | --- | --- |
| VASP | r2scan+rvv10 | 600 | Pb5Sn4B6O18 | 16.491 | 11 | −586.45120 | −0.027 | 0.0484 |
| VASP | r2scan+rvv10 | 600 | Pb5Sn4B6O18 | 17.171 | 19 | −585.15764 | 0.929 | 1.1116 |
| VASP | r2scan+rvv10 | 600 | Pb5Sn4B6O18 | 16.791 | 11 | −586.43205 | −0.148 | 0.0817 |
| VASP | r2scan+rvv10 | 600 | Pb5Sn4B6O18 | 18.016 | 19 | −585.60833 | 0.347 | 0.5036 |
| VASP | r2scan+rvv10 | 600 | Pb5Sn4B6O18 | 18.442 | 19 | −585.70008 | 0.158 | 0.4287 |
| VASP | r2scan+rvv10 | 600 | Pb5Sn4B6O18 | 18.680 | 19 | −585.72271 | 0.086 | 0.3956 |
| VASP | r2scan+rvv10 | 600 | Pb5Sn4B6O18 | 19.251 | 19 | −585.72667 | −0.039 | 0.3377 |
| VASP | r2scan+rvv10 | 600 | Pb5Sn4B6O18 | 19.037 | 19 | −585.73179 | −0.002 | 0.3562 |
| VASP | r2scan+rvv10 | 600 | Pb5Sn4B6O18 | 16.971 | 19 | −585.51832 | 0.678 | 0.8057 |
| VASP | r2scan+rvv10 | 600 | Pb5Sn4B6O18 | 17.584 | 19 | −585.72980 | 0.331 | 0.4737 |
| VASP | r2scan+rvv10 | 600 | Pb5Sn4B6O18 | 17.924 | 19 | −585.78298 | 0.189 | 0.3791 |
| VASP | r2scan+rvv10 | 600 | Pb5Sn4B6O18 | 18.130 | 19 | −585.79991 | 0.113 | 0.3434 |
| VASP | r2scan+rvv10 | 600 | Pb5Sn4B6O18 | 18.538 | 19 | −585.80545 | 0.011 | 0.2881 |
| VASP | r2scan+rvv10 | 600 | Pb5Sn4B6O18 | 16.931 | 19 | −585.64672 | 0.579 | 0.7691 |
| VASP | r2scan+rvv10 | 600 | Pb5Sn4B6O18 | 17.573 | 19 | −585.86157 | 0.189 | 0.3990 |
| VASP | r2scan+rvv10 | 600 | Pb5Sn4B6O18 | 18.482 | 19 | −585.89097 | −0.066 | 0.3025 |
| VASP | r2scan+rvv10 | 600 | Pb5Sn4B6O18 | 18.116 | 19 | −585.90249 | 0.014 | 0.2927 |
| VASP | r2scan+rvv10 | 600 | Pb5Sn4B6O18 | 16.571 | 19 | −586.13741 | 0.281 | 0.4646 |
| VASP | r2scan+rvv10 | 600 | Pb5Sn4B6O18 | 16.801 | 19 | −586.15637 | 0.164 | 0.3731 |
| VASP | r2scan+rvv10 | 600 | Pb5Sn4B6O18 | 17.023 | 19 | −586.15843 | 0.068 | 0.2947 |
| VASP | r2scan+rvv10 | 600 | Pb5Sn4B6O18 | 17.650 | 19 | −584.09020 | 1.906 | 1.4218 |
| VASP | r2scan+rvv10 | 600 | Pb5Sn4B6O18 | 18.849 | 19 | −585.38075 | 0.460 | 0.4128 |
| VASP | r2scan+rvv10 | 600 | Pb5Sn4B6O18 | 19.421 | 19 | −585.54231 | 0.165 | 0.3204 |
| VASP | r2scan+rvv10 | 600 | Pb5Sn4B6O18 | 20.382 | 19 | −585.58794 | −0.036 | 0.3784 |
| VASP | r2scan+rvv10 | 600 | Pb5Sn4B6O18 | 20.168 | 19 | −585.59192 | −0.009 | 0.3651 |
| VASP | r2scan+rvv10 | 600 | Pb5Sn4B6O18 | 16.392 | 19 | −586.30420 | 0.132 | 0.2829 |
| VASP | r2scan+rvv10 | 600 | Pb5Sn4B6O18 | 16.571 | 19 | −586.09098 | 0.311 | 0.4593 |
| VASP | r2scan+rvv10 | 600 | Pb5Sn4B6O18 | 16.913 | 19 | −586.13732 | 0.118 | 0.3359 |
| VASP | r2scan+rvv10 | 600 | Pb5Sn4B6O18 | 17.181 | 19 | −586.14255 | 0.015 | 0.2727 |
| VASP | r2scan+rvv10 | 600 | Pb5Sn4B6O18 | 16.611 | 19 | −586.14801 | 0.225 | 0.3575 |
| VASP | r2scan+rvv10 | 600 | Pb5Sn4B6O18 | 16.843 | 19 | −586.16526 | 0.104 | 0.2908 |
| VASP | r2scan+rvv10 | 600 | Pb5Sn4B6O18 | 16.611 | 19 | −586.20360 | 0.172 | 0.3579 |
| VASP | r2scan+rvv10 | 600 | Pb5Sn4B6O18 | 16.883 | 19 | −586.22799 | 0.026 | 0.2768 |
| VASP | r2scan+rvv10 | 600 | Pb5Sn4B6O18 | 17.131 | 19 | −585.23812 | 0.889 | 0.9651 |
| VASP | r2scan+rvv10 | 600 | Pb5Sn4B6O18 | 17.942 | 19 | −585.64323 | 0.331 | 0.4663 |
| VASP | r2scan+rvv10 | 600 | Pb5Sn4B6O18 | 18.350 | 19 | −585.71824 | 0.167 | 0.3681 |
| VASP | r2scan+rvv10 | 600 | Pb5Sn4B6O18 | 19.245 | 19 | −585.74209 | −0.044 | 0.3433 |
| VASP | r2scan+rvv10 | 600 | Pb5Sn4B6O18 | 18.903 | 19 | −585.75199 | 0.010 | 0.3314 |
| VASP | r2scan+rvv10 | 600 | Pb5Sn4B6O18 | 17.590 | 19 | −584.35631 | 1.635 | 1.2838 |
| VASP | r2scan+rvv10 | 600 | Pb5Sn4B6O18 | 18.789 | 19 | −585.45373 | 0.385 | 0.3936 |
| VASP | r2scan+rvv10 | 600 | Pb5Sn4B6O18 | 19.291 | 19 | −585.57606 | 0.157 | 0.3273 |
| VASP | r2scan+rvv10 | 600 | Pb5Sn4B6O18 | 20.210 | 19 | −585.61205 | −0.039 | 0.3738 |
| VASP | r2scan+rvv10 | 600 | Pb5Sn4B6O18 | 19.944 | 19 | −585.61828 | −0.004 | 0.3605 |
| VASP | r2scan+rvv10 | 600 | Pb5Sn4B6O18 | 17.551 | 19 | −584.32120 | 1.673 | 1.3867 |
| VASP | r2scan+rvv10 | 600 | Pb5Sn4B6O18 | 18.749 | 19 | −585.42997 | 0.408 | 0.4154 |
| VASP | r2scan+rvv10 | 600 | Pb5Sn4B6O18 | 19.265 | 19 | −585.56681 | 0.168 | 0.3595 |
| VASP | r2scan+rvv10 | 600 | Pb5Sn4B6O18 | 19.535 | 19 | −585.59581 | 0.083 | 0.3385 |
| VASP | r2scan+rvv10 | 600 | Pb5Sn4B6O18 | 20.054 | 19 | −585.60643 | −0.017 | 0.3413 |
| VASP | r2scan+rvv10 | 600 | Pb5Sn4B6O18 | 15.750 | 19 | −586.42535 | 0.382 | 0.2744 |
| VASP | r2scan+rvv10 | 600 | Pb5Sn4B6O18 | 16.040 | 19 | −586.45319 | 0.165 | 0.2634 |
| VASP | r2scan+rvv10 | 600 | Pb5Sn4B6O18 | 16.559 | 15 | −586.40678 | −0.044 | 0.2574 |
| VASP | r2scan+rvv10 | 600 | Pb5Sn4B6O18 | 16.651 | 15 | −586.40817 | −0.085 | 0.2566 |
| VASP | r2scan+rvv10 | 600 | Pb5Sn4B6O18 | 16.491 | 15 | −586.37648 | 0.024 | 0.2320 |
| VASP | r2scan+rvv10 | 600 | Pb5Sn4B6O18 | 16.829 | 19 | −586.16015 | 0.160 | 0.2186 |
| VASP | r2scan+rvv10 | 600 | Pb5Sn4B6O18 | 16.935 | 19 | −586.16324 | 0.115 | 0.1852 |
| VASP | r2scan+rvv10 | 600 | Pb5Sn4B6O18 | 20.066 | 19 | −585.60612 | −0.019 | 0.3462 |
| VASP | r2scan+rvv10 | 600 | Pb5Sn4B6O18 | 16.895 | 19 | −586.15682 | 0.123 | 0.2833 |
| VASP | r2scan+rvv10 | 600 | Pb5Sn4B6O18 | 17.031 | 19 | −586.16193 | 0.065 | 0.2819 |
| VASP | r2scan+rvv10 | 600 | Pb5Sn4B6O18 | 20.118 | 19 | −585.60600 | −0.030 | 0.3566 |
| VASP | r2scan+rvv10 | 600 | Pb5Sn4B6O18 | 20.252 | 19 | −585.59639 | −0.031 | 0.3751 |
